# Excerpts of the magnetic runs: Hg2Ge3Ru3Pb4F44 (part 2 of 3)

These runs are our DFT code's, and start from VASP's structure. Unless another functional is named they are based on r²SCAN, with a Hubbard U where the polymorph has one.

The nominal charges in Hg2Ge3Ru3Pb4F44 are Hg +2, Ge +4, Ru +4, Pb +4 and F -1.

Our DFT code, high-frequency dielectric tensor by linear response in HSE06, polymorph S100, and the hybrid's share of exact exchange
  2.602   -0.021    0.035
 -0.021    2.492   -0.032
  0.035   -0.032    2.620
3 / trace = 3 / 7.714 = 0.389
Our DFT code warned that the k-mesh looks too coarse for this response.

On the structure relaxed in r2SCAN+EpsX+D4, polymorph S100 (112 atoms, P1, 14.752 Å³ an atom). The gaps are between the points of a coarse k-mesh, and so are upper limits
method and order                E (eV)         gap (eV)  net moment (μB)  moments (μB)
r2SCAN+EpsX+D4, lowest order    -282957.32669  3.733     0.0              F |m| 0.00 to 0.22 Ru +1.67,-1.64,+1.68,-1.67,+1.64,-1.68 Pb +0.16,-0.00,+0.00,-0.00,-0.16,+0.00,-0.00,+0.00
r2SCAN+EpsX+D4, parallel spins  -282957.32142  3.627     16.0             F |m| 0.00 to 0.22 Ru +1.67,+1.63,+1.68,+1.67,+1.63,+1.68 Pb -0.16,+0.00,-0.00,-0.00,-0.16,+0.00,-0.00,-0.00
HSE06+D4, lowest order          -282704.24075  1.573     0.0              F |m| 0.00 to 0.21 Ru +1.56,-1.54,+1.57,-1.56,+1.54,-1.57 Pb +0.14,-0.00,+0.00,-0.00,-0.14,+0.00,-0.00,+0.00

The lowest order's own cell after that relaxation, and its moments over 0.3 μB, polymorph S100
a =  -6.5567   7.9952  -0.0037  (Å; length 10.340)
b =  -8.9392  -7.9145  -0.1326  (Å; length 11.940)
c =  -0.9742  -6.0539  13.3433  (Å; length 14.685)
element  fractional position   moment (μB)
Ru       0.4019 0.6247 0.7798  +1.67
Ru       0.8737 0.6742 0.9340  -1.64
Ru       0.6447 0.2998 0.2723  +1.68
Ru       0.9019 0.1247 0.7798  -1.67
Ru       0.3737 0.1742 0.9340  +1.64
Ru       0.1447 0.7998 0.2723  -1.68

Starting structure, polymorph S105, as r²SCAN+rVV10 relaxed it
atoms  volume (Å³ an atom)
56     14.678

Our DFT code, linear response in r²SCAN+U, polymorph S105, in a first state, with U in = Ru 4.0 eV, cell repeated 1×1×1
Crystal: 56 atoms, lattice volume = 821.995 Å³
Ru (atom 47 and its equivalents): n₀ = 5.7558, χ₀ = -0.2804 eV⁻¹, χ = -0.1418 eV⁻¹, U = 3.485 eV
Ru (atom 48 and its equivalents): n₀ = 5.5096, χ₀ = -0.3537 eV⁻¹, χ = -0.1595 eV⁻¹, U = 3.441 eV
Ru (atom 49 and its equivalents): n₀ = 5.4838, χ₀ = -0.3498 eV⁻¹, χ = -0.1598 eV⁻¹, U = 3.398 eV

Our DFT code, linear response in r²SCAN+U, polymorph S105, in the lowest state of the search below, with U in = Ru 3.44 eV, cell repeated 1×1×1
Crystal: 56 atoms, lattice volume = 821.995 Å³
Ru (atom 47 and its equivalents): n₀ = 5.7660, χ₀ = -0.3009 eV⁻¹, χ = -0.1451 eV⁻¹, U = 3.570 eV
Ru (atom 48 and its equivalents): n₀ = 5.5228, χ₀ = -0.3581 eV⁻¹, χ = -0.1607 eV⁻¹, U = 3.431 eV
Ru (atom 49 and its equivalents): n₀ = 5.4972, χ₀ = -0.3536 eV⁻¹, χ = -0.1609 eV⁻¹, U = 3.387 eV

U by element, polymorph S105. The U used comes from the state before the last search, as the mean over that element's sites, and the last column is how far it moves when recalculated in that search's lowest state
element  U used (eV)  from             change (eV)
Ru       3.44         linear response  0.02

Occupation-matrix control in r²SCAN+U, polymorph S105, Ru with 4 electrons on one of the cell's three Ru ions, over which the whole cell's energy is shared, while the others start as they last ended: 9 of 9 starts converged (the shell has 5 high-spin fillings), and the lowest 9 are listed
start                     above lowest (eV an ion)  gap (eV)  moments (μB)
↑ xz yz x2-y2 xy, ↓ none  0.0000                    0.84      F |m| 0.00 to 0.17 Ru |m| 1.13 to 1.61
↑ z2 xz x2-y2 xy, ↓ none  0.0000                    0.84      F |m| 0.00 to 0.17 Ru |m| 1.13 to 1.61
↑ z2 yz x2-y2 xy, ↓ none  0.0000                    0.84      F |m| 0.00 to 0.17 Ru |m| 1.13 to 1.61
↑ z2 xz yz x2-y2, ↓ none  0.0000                    0.85      F |m| 0.00 to 0.17 Ru |m| 1.13 to 1.61
↑ z2 xz yz xy, ↓ none     0.0001                    0.84      F |m| 0.00 to 0.17 Ru |m| 1.13 to 1.61
↑ xz yz xy, ↓ xy          0.0001                    0.84      F |m| 0.00 to 0.17 Ru |m| 1.13 to 1.61
↑ xz yz xy, ↓ xz          0.6335                    0.04      F |m| 0.00 to 0.17 Ru |m| 1.20 to 1.61
↑ yz xy, ↓ yz xy          1.3420                    0.46      F |m| 0.00 to 0.17 Ru |m| 0.00 to 1.61
↑ xz xy, ↓ xz xy          1.5029                    0.38      F |m| 0.00 to 0.17 Ru |m| 0.00 to 1.61

Occupation-matrix control in r²SCAN+U, polymorph S105, Ru with 3 electrons on two of the cell's three Ru ions, over which the whole cell's energy is shared, while the others start as they last ended: 12 of 12 starts converged, and the lowest 12 end within 1 meV an ion of each other
above lowest (eV an ion)  gap (eV)  moments (μB)
0.0000                    0.84      F |m| 0.00 to 0.17 Ru |m| 1.13 to 1.61

Our DFT code, U-ramping in r²SCAN+U, polymorph S105 (some columns)
ramp step   1: up U = 0.0000 eV  F+E_penalty+E_count = -141541.24976341 eV  (n_scf = 25, accepted)
ramp step   2: up U = 0.2500 eV  F+E_penalty+E_count = -141540.62755906 eV  (n_scf = 13, accepted)
ramp step   3: up U = 0.5000 eV  F+E_penalty+E_count = -141540.00803740 eV  (n_scf = 13, accepted)
ramp step   4: up U = 1.0000 eV  F+E_penalty+E_count = -141538.77785062 eV  (n_scf = 14, accepted)
ramp step   5: up U = 1.5000 eV  F+E_penalty+E_count = -141537.56065528 eV  (n_scf = 15, accepted)
ramp step   6: up U = 2.2500 eV  F+E_penalty+E_count = -141535.76005038 eV  (n_scf = 17, accepted)
ramp step   7: up U = 3.0000 eV  F+E_penalty+E_count = -141533.98617286 eV  (n_scf = 17, accepted)
ramp step   8: up U = 3.4400 eV  F+E_penalty+E_count = -141532.95584255 eV  (n_scf = 16, accepted)

The routes to the ground state at that U, polymorph S105. Each is named for its start, which the run is free to leave. The fillings tried have the nominal charge's count of electrons, or one within an electron of it. Where none of them beat the state that the search began with, an element's lowest filling is that state's
route                          E (eV)         gap (eV)  moments (μB)
lowest of all                  -141532.95584  0.845     F |m| 0.00 to 0.17 Ru +1.13,+1.58,+1.61
each element's lowest filling  -141532.95584  0.845     F |m| 0.00 to 0.17 Ru +1.13,+1.58,+1.61
Our code's search              -141532.95584  0.845     F |m| 0.00 to 0.17 Ru +1.13,+1.58,+1.61
U-ramping                      -141532.95584  0.845     F |m| 0.00 to 0.17 Ru +1.13,+1.58,+1.61

The state that goes on, after relaxation of the cell and atoms in r²SCAN+U+D4, polymorph S105
state      atoms  volume (Å³ an atom)  space group  E (eV)        gap (eV)  moments (μB)
filling 1  56     15.048               P1           -141535.9395  1.512     F |m| 0.00 to 0.16 Ru +1.13,+1.57,+1.62

The primitive cell to which the supercells and wavevectors below refer, and its spins, polymorph S105
a =   7.9454   0.0630   0.0227  (Å; length 7.946)
b =  -1.1178   7.9269  -0.0090  (Å; length 8.005)
c =  -0.5082  -2.6786  13.3651  (Å; length 13.640)
element  fractional position   moment (μB)
Ru       0.9965 0.9484 0.2227  +1.13
Ru       0.5446 0.2520 0.0576  +1.57
Ru       0.0447 0.1703 0.7500  +1.62

Collinear spin orders in r²SCAN+U, polymorph S105: the lowest 14 of 26, each against parallel spins in its own supercell (rows of the matrix on the primitive cell)
supercell    spins   above parallel (meV a primitive cell)  gap (eV)
100/020/001  uudddu  -0.446                                 1.53
101/011/002  uuuddd  -0.436                                 1.54
100/011/002  uuuddd  -0.432                                 1.53
100/010/001  udu     -0.423                                 1.52
110/020/001  uudddu  -0.421                                 1.54
100/010/002  uddduu  -0.407                                 1.52
101/010/002  uuuddd  -0.380                                 1.54
100/011/002  uudddu  -0.318                                 1.52
100/020/001  uuuddd  -0.303                                 1.52
101/010/002  uddduu  -0.301                                 1.54
110/020/001  ududud  -0.274                                 1.54
100/010/002  ududud  -0.271                                 1.51
101/011/002  uddduu  -0.260                                 1.54
100/010/001  udd     -0.255                                 1.51

The order that is called the lowest from here on, polymorph S105
udu in 100/010/001
It lies 0.023 meV a primitive cell above uudddu in 100/020/001, and is taken because a near-tie goes to the earlier supercell in a fixed list, and to parallel spins.

Heisenberg fit, E = −Σ J s·s′ over pairs of unit spins within 8.42 Å, polymorph S105: 26 orders, rms energy 0.270 meV, rms miss of an order that is left out 0.001 meV
pair   distance (Å)  pairs a cell  J (meV)  error (meV)
Ru–Ru  5.26–5.26     1             -0.092   0.000
Ru–Ru  5.47–5.47     1             -0.069   0.000
Ru–Ru  5.56–5.56     1             -0.104   0.000
Ru–Ru  5.89–5.89     1             0.040    0.000
Ru–Ru  6.20–6.20     1             0.037    0.000
Ru–Ru  7.02–7.02     1             0.006    0.000
Ru–Ru  7.06–7.06     1             0.008    0.000
Ru–Ru  7.58–7.58     1             -0.022   0.000
Ru–Ru  7.95–7.95     3             -0.001   0.000
Ru–Ru  8.01–8.01     3             -0.001   0.000
Ru–Ru  8.13–8.13     1             0.005    0.000

Our DFT code, HSE06, polymorph S105, the lowest order, run in supercell 100/011/002
Crystal: 112 atoms, lattice volume = 1685.334 Å³
Magnetization: 4.0000 μB (496.0000 up, 492.0000 down)
Absolute magnetization: 16.9198 μB (∫|ρ↑−ρ↓|, with the PAW one-centre terms)
E sigma→0 (E₀):  -282693.546042 eV

Our DFT code, HSE06, polymorph S105, a rival (uuuddd in 100/011/002), run in supercell 100/011/002
Crystal: 112 atoms, lattice volume = 1685.334 Å³
Magnetization: 0.0000 μB (494.0000 up, 494.0000 down)
Absolute magnetization: 16.9112 μB (∫|ρ↑−ρ↓|, with the PAW one-centre terms)
E sigma→0 (E₀):  -282693.546144 eV

That rival above the lowest order, polymorph S105. It is the closest among the orders that fit one supercell with the lowest, kept their moments before the hybrid and differ from it in the fitted pairs' alignments. The hybrid's difference is rounded to a hundredth of a meV
functional  meV a primitive cell
r²SCAN+U    -0.008
HSE06       -0.050
other orders that lie below that rival in r²SCAN+U and weren't run in HSE06: 2, the nearest within 0.013 meV of the lowest

Classical Monte Carlo on the fitted couplings, without anisotropy, polymorph S105. The order parameter m is the root of the spins' share in their strongest wavevector, and the other columns are the largest cell's. χ is from the net moment's mean square with nothing subtracted, so in a cell with a net moment it grows with the cell
T (K)   m, 432 spins  m, 1152 spins  m, 3456 spins  C (k_B a spin)  χ (μB/T a spin)  net moment / saturation  wavevector
0.0579  0.783         0.912          0.764          1.10            0.462            0.004                    0.25 0.333 0.875
0.0768  0.756         0.880          0.745          1.08            0.461            0.004                    0.25 0.333 0.875
0.102   0.743         0.834          0.698          1.24            0.426            0.005                    0.25 0.333 0.875
0.135   0.658         0.764          0.653          1.42            0.473            0.006                    0.25 0.333 0.875
0.179   0.477         0.465          0.503          1.08            0.454            0.007                    0.25 0.333 0.875
0.238   0.317         0.212          0.154          1.03            0.486            0.008                    0.25 0.333 0.75
0.316   0.240         0.159          0.104          0.83            0.436            0.008                    0.167 0.333 0.875
0.419   0.204         0.135          0.085          0.57            0.402            0.009                    0.25 0.333 0.75

Peaks in that Monte Carlo, polymorph S105
spins  peak of m's variance (K)  maximum of smoothed C (K)  its height (k_B a spin)
432    0.19                      0.145                      1.26
1152   0.19                      0.179                      1.94
3456   0.19                      0.207                      1.90
peak of m's variance for 8 sets of couplings drawn from the fit's errors, each cooled through half as many temperatures, 432 spins (K): 0.19, 0.18, 0.17, 0.14, 0.16, 0.17, 0.19, 0.18
their standard deviation (K): 0.02
m at the lowest temperature (0.0285 K), from the smallest cell to the largest: 0.807, 0.957, 0.814
the largest cell's strongest wavevector at the 27 temperatures below the peak: 0.25 0.333 0.875 at 27
its highest m there: 0.814

The lowest order after its own relaxation in r²SCAN+U+D4, polymorph S105
state         atoms  volume (Å³ an atom)  space group  E (eV)         gap (eV)  moments (μB)
lowest order  56     15.048               P1           -141535.93994  1.521     F |m| 0.00 to 0.16 Ru +1.13,-1.57,+1.62



Our DFT code, the lowest of the runs with spin–orbit coupling, polymorph S105. Fully relativistic potentials give this energy a zero of its own.
  R²SCAN+U gives a shell that isn't half full too little orbital moment, in an f shell by several times, so its orbital and total
  moments here are unreliable
Magnetization: |M| = 1.9970 μB,  M = (+1.6729, +0.3301, +1.0394) μB
E sigma→0 (E₀):  -141319.004038 eV
--- Hubbard shell moments (per corrected site; Tr N in electrons; μ in μ_B) ---
  shell 0 (Ru): Tr N=5.7708  μ_S=(+1.3327, +0.2633, +0.8290)  μ_L=(+0.0258, +0.0061, +0.0146)  μ=(+1.3584, +0.2693, +0.8436)
  shell 1 (Ru): Tr N=5.5178  μ_S=(-1.7946, -0.3552, -1.1170)  μ_L=(+0.0234, +0.0048, +0.0159)  μ=(-1.7712, -0.3504, -1.1011)
  shell 2 (Ru): Tr N=5.4960  μ_S=(+1.8110, +0.3584, +1.1269)  μ_L=(-0.0238, -0.0089, -0.0151)  μ=(+1.7871, +0.3495, +1.1118)



Our DFT code, high-frequency dielectric tensor by linear response in HSE06, polymorph S105, and the hybrid's share of exact exchange
  2.419    0.002    0.011
  0.002    2.396    0.002
  0.011    0.002    2.453
3 / trace = 3 / 7.268 = 0.413
Our DFT code warned that the k-mesh looks too coarse for this response.

On the structure relaxed in r2SCAN+EpsX+D4, polymorph S105 (56 atoms, P1, 14.807 Å³ an atom). The gaps are between the points of a coarse k-mesh, and so are upper limits
method and order                E (eV)         gap (eV)  net moment (μB)  moments (μB)
r2SCAN+EpsX+D4, lowest order    -141475.61347  4.788     2.0              F |m| 0.00 to 0.16 Ru +1.14,-1.63,+1.68
r2SCAN+EpsX+D4, parallel spins  -141475.61329  4.784     8.0              F |m| 0.00 to 0.16 Ru +1.14,+1.63,+1.68
HSE06+D4, lowest order          -141352.36056  1.666     2.0              F |m| 0.00 to 0.18 Ru +1.08,-1.52,+1.56

The lowest order's own cell after that relaxation, and its moments over 0.3 μB, polymorph S105
a =   7.9309   0.1058   0.0523  (Å; length 7.932)
b =  -1.0726   7.8743  -0.0079  (Å; length 7.947)
c =  -0.4718  -2.6569  13.2505  (Å; length 13.522)
element  fractional position   moment (μB)
Ru       0.9958 0.9469 0.2235  +1.14
Ru       0.5443 0.2498 0.0559  -1.63
Ru       0.0393 0.1687 0.7516  +1.68

Starting structure, polymorph S122, as r²SCAN+rVV10 relaxed it
atoms  volume (Å³ an atom)
56     14.645

Our DFT code, linear response in r²SCAN+U, polymorph S122, in a first state, with U in = Ru 4.0 eV, cell repeated 1×1×1
Crystal: 56 atoms, lattice volume = 820.137 Å³
Ru (atom 47 and its equivalents): n₀ = 5.5574, χ₀ = -0.3586 eV⁻¹, χ = -0.1481 eV⁻¹, U = 3.965 eV
Ru (atom 48 and its equivalents): n₀ = 5.5077, χ₀ = -0.3552 eV⁻¹, χ = -0.1591 eV⁻¹, U = 3.469 eV
Ru (atom 49 and its equivalents): n₀ = 5.4890, χ₀ = -0.3448 eV⁻¹, χ = -0.1590 eV⁻¹, U = 3.388 eV

Our DFT code, linear response in r²SCAN+U, polymorph S122, in the lowest state of the search below, with U in = Ru 3.61 eV, cell repeated 1×1×1
Crystal: 56 atoms, lattice volume = 820.137 Å³
Ru (atom 47 and its equivalents): n₀ = 5.7621, χ₀ = -0.2705 eV⁻¹, χ = -0.1410 eV⁻¹, U = 3.394 eV
Ru (atom 48 and its equivalents): n₀ = 5.5170, χ₀ = -0.3565 eV⁻¹, χ = -0.1598 eV⁻¹, U = 3.453 eV
Ru (atom 49 and its equivalents): n₀ = 5.4982, χ₀ = -0.3473 eV⁻¹, χ = -0.1598 eV⁻¹, U = 3.379 eV

U by element, polymorph S122. The U used comes from the state before the last search, as the mean over that element's sites, and the last column is how far it moves when recalculated in that search's lowest state
element  U used (eV)  from             change (eV)
Ru       3.61         linear response  -0.2

Occupation-matrix control in r²SCAN+U, polymorph S122, Ru with 4 electrons on one of the cell's three Ru ions, over which the whole cell's energy is shared, while the others start as they last ended: 9 of 9 starts converged (the shell has 5 high-spin fillings), and the lowest 9 are listed
start                     above lowest (eV an ion)  gap (eV)  moments (μB)
↑ z2 xz yz xy, ↓ none     0.0000                    1.28      F |m| 0.00 to 0.17 Ru |m| 1.14 to 1.63
↑ xz yz xy, ↓ xy          0.0000                    1.28      F |m| 0.00 to 0.17 Ru |m| 1.14 to 1.63
↑ xz yz, ↓ xz yz          0.3787                    1.55      F |m| 0.00 to 0.17 Ru |m| 0.00 to 1.63
↑ xz yz xy, ↓ yz          0.5139                    0.43      F |m| 0.00 to 0.17 Ru |m| 1.14 to 1.63
↑ z2 yz x2-y2 xy, ↓ none  1.0954                    0.16      F |m| 0.00 to 0.16 Ru |m| 1.58 to 2.16
↑ z2 xz yz x2-y2, ↓ none  1.0954                    0.16      F |m| 0.00 to 0.16 Ru |m| 1.58 to 2.16
↑ z2 xz x2-y2 xy, ↓ none  1.0954                    0.16      F |m| 0.00 to 0.16 Ru |m| 1.58 to 2.16
↑ xz yz x2-y2 xy, ↓ none  1.0955                    0.16      F |m| 0.00 to 0.16 Ru |m| 1.58 to 2.16
↑ yz xy, ↓ yz xy          1.4542                    0.90      F |m| 0.00 to 0.17 Ru |m| 0.00 to 1.63

Occupation-matrix control in r²SCAN+U, polymorph S122, Ru with 3 electrons on two of the cell's three Ru ions, over which the whole cell's energy is shared, while the others start as they last ended: 12 of 12 starts converged, and the lowest 11 end within 1 meV an ion of each other
above lowest (eV an ion)  gap (eV)  moments (μB)
0.0000                    0.16      F |m| 0.00 to 0.16 Ru |m| 1.58 to 2.16

Our DFT code, U-ramping in r²SCAN+U, polymorph S122 (some columns)
ramp step   1: up U = 0.0000 eV  F+E_penalty+E_count = -141541.17797489 eV  (n_scf = 25, accepted)
ramp step   2: up U = 0.2500 eV  F+E_penalty+E_count = -141540.56656449 eV  (n_scf = 13, accepted)
ramp step   3: up U = 0.5000 eV  F+E_penalty+E_count = -141539.95825752 eV  (n_scf = 13, accepted)
ramp step   4: up U = 1.0000 eV  F+E_penalty+E_count = -141538.75078644 eV  (n_scf = 14, accepted)
ramp step   5: up U = 1.5000 eV  F+E_penalty+E_count = -141537.55448373 eV  (n_scf = 15, accepted)
ramp step   6: up U = 2.2500 eV  F+E_penalty+E_count = -141535.77764436 eV  (n_scf = 16, accepted)
ramp step   7: up U = 3.0000 eV  F+E_penalty+E_count = -141534.01874955 eV  (n_scf = 17, accepted)
ramp step   8: up U = 3.6100 eV  F+E_penalty+E_count = -141532.60018505 eV  (n_scf = 17, accepted)

The routes to the ground state at that U, polymorph S122. Each is named for its start, which the run is free to leave. The fillings tried have the nominal charge's count of electrons, or one within an electron of it. Where none of them beat the state that the search began with, an element's lowest filling is that state's
route                          E (eV)         gap (eV)  moments (μB)
lowest of all                  -141532.60057  1.29      F |m| 0.00 to 0.17 Ru +1.14,+1.58,-1.63
each element's lowest filling  -141532.60018  1.277     F |m| 0.00 to 0.17 Ru +1.14,+1.58,+1.63
Our code's search              -141532.60057  1.29      F |m| 0.00 to 0.17 Ru +1.14,+1.58,-1.63
U-ramping                      -141532.60019  1.277     F |m| 0.00 to 0.17 Ru +1.14,+1.58,+1.63

Unlike fillings after relaxation of the cell and atoms in r²SCAN+U+D4, polymorph S122. The spin orders are calculated on filling 1
state      atoms  volume (Å³ an atom)  space group  E (eV)         gap (eV)  moments (μB)
filling 1  56     15.06                P1           -141535.50298  1.701     F |m| 0.00 to 0.16 Ru +1.14,+1.58,+1.63
filling 2  56     15.059               P1           -141535.12433  1.965     F |m| 0.00 to 0.16 Ru +0.00,+1.58,+1.63

The same in HSE06+D4, polymorph S122
state      E (eV)         gap (eV)  moments (μB)
filling 1  -141352.53315  1.721     F |m| 0.00 to 0.18 Ru +1.13,+1.57,+1.63
filling 2  -141352.16443  2.027     F |m| 0.00 to 0.18 Ru +0.00,+1.57,+1.63

The primitive cell to which the supercells and wavevectors below refer, and its spins, polymorph S122
a =   7.7119   0.0045   0.0071  (Å; length 7.712)
b =  -1.4493   8.3652   0.0089  (Å; length 8.490)
c =  -1.9442  -0.9581  13.0685  (Å; length 13.247)
element  fractional position   moment (μB)
Ru       0.0337 0.9830 0.7773  +1.14
Ru       0.7434 0.4843 0.9405  +1.58
Ru       0.8766 0.0224 0.2639  +1.63

Collinear spin orders in r²SCAN+U, polymorph S122: the lowest 14 of 23, each against parallel spins in its own supercell (rows of the matrix on the primitive cell)
supercell    spins   above parallel (meV a primitive cell)  gap (eV)
100/011/002  ududud  -0.435                                 1.72
100/020/001  uddduu  -0.428                                 1.72
101/010/002  uuuddd  -0.385                                 1.73
200/010/001  uudddu  -0.378                                 1.73
101/011/002  uudddu  -0.336                                 1.72
100/010/002  uddduu  -0.310                                 1.72
100/010/001  udu     -0.304                                 1.71
100/020/001  ududud  -0.278                                 1.72
100/010/001  uud     -0.265                                 1.72
100/010/002  uuuddd  -0.258                                 1.72
200/010/001  ududud  -0.185                                 1.73
101/010/002  uddduu  -0.176                                 1.73
101/011/002  uuuddd  -0.169                                 1.73
101/011/002  ududud  -0.123                                 1.72

The order that is called the lowest from here on, polymorph S122
ududud in 100/011/002

Heisenberg fit, E = −Σ J s·s′ over pairs of unit spins within 8.26 Å, polymorph S122: 23 orders, rms energy 0.242 meV, rms miss of an order that is left out 0.002 meV
pair   distance (Å)  pairs a cell  J (meV)  error (meV)
Ru–Ru  5.16–5.16     1             -0.105   0.000
Ru–Ru  5.62–5.62     1             0.045    0.000
Ru–Ru  5.97–5.97     1             -0.103   0.000
Ru–Ru  6.03–6.03     1             -0.027   0.000
Ru–Ru  6.37–6.37     1             0.044    0.000
Ru–Ru  6.73–6.73     1             0.002    0.000
Ru–Ru  6.77–6.77     1             -0.004   0.000
Ru–Ru  7.60–7.60     1             -0.006   0.000
Ru–Ru  7.71–7.71     3             0.000    0.000

Our DFT code, HSE06, polymorph S122, the lowest order, run in supercell 100/011/002
Crystal: 112 atoms, lattice volume = 1686.683 Å³
Magnetization: 0.0000 μB (494.0000 up, 494.0000 down)
Absolute magnetization: 16.9020 μB (∫|ρ↑−ρ↓|, with the PAW one-centre terms)
E sigma→0 (E₀):  -282693.490499 eV

Our DFT code, HSE06, polymorph S122, a rival (udu in 100/010/001), run in supercell 100/011/002
Crystal: 112 atoms, lattice volume = 1686.683 Å³
Magnetization: 4.0000 μB (496.0000 up, 492.0000 down)
Absolute magnetization: 16.9072 μB (∫|ρ↑−ρ↓|, with the PAW one-centre terms)
E sigma→0 (E₀):  -282693.490211 eV

That rival above the lowest order, polymorph S122. It is the closest among the orders that fit one supercell with the lowest, kept their moments before the hybrid and differ from it in the fitted pairs' alignments. The hybrid's difference is rounded to a hundredth of a meV
functional  meV a primitive cell
r²SCAN+U    0.131
HSE06       0.140
other orders that lie below that rival in r²SCAN+U and weren't run in HSE06: 5, the nearest within 0.008 meV of the lowest

Classical Monte Carlo on the fitted couplings, without anisotropy, polymorph S122. The order parameter m is the root of the spins' share in their strongest wavevector, and the other columns are the largest cell's. χ is from the net moment's mean square with nothing subtracted, so in a cell with a net moment it grows with the cell
T (K)   m, 432 spins  m, 1440 spins  m, 4032 spins  C (k_B a spin)  χ (μB/T a spin)  net moment / saturation  wavevector
0.0853  0.821         0.809          0.807          0.92            0.467            0.004                    0 0.5 0.5
0.113   0.776         0.762          0.759          1.25            0.484            0.005                    0 0.5 0.5
0.15    0.699         0.679          0.679          0.98            0.453            0.005                    0 0.5 0.5
0.199   0.614         0.594          0.569          1.13            0.414            0.006                    0 0.5 0.5
0.265   0.448         0.384          0.308          1.05            0.426            0.007                    0 0.5 0.5
0.351   0.287         0.182          0.123          0.83            0.399            0.008                    0 0.5 0.375
0.466   0.220         0.135          0.089          0.69            0.34             0.008                    0 0.5 0.375
0.619   0.191         0.117          0.076          0.58            0.38             0.010                    0.071 0.417 0.5

Peaks in that Monte Carlo, polymorph S122
spins  peak of m's variance (K)  maximum of smoothed C (K)  its height (k_B a spin)
432    0.25                      0.265                      1.18
1440   0.27                      0.284                      1.31
4032   0.27                      0.186                      1.11
peak of m's variance for 8 sets of couplings drawn from the fit's errors, each cooled through half as many temperatures, 432 spins (K): 0.29, 0.29, 0.28, 0.25, 0.23, 0.23, 0.29, 0.27
their standard deviation (K): 0.03
m at the lowest temperature (0.0256 K), from the smallest cell to the largest: 0.938, 0.936, 0.933
the largest cell's strongest wavevector at the 34 temperatures below the peak: 0 0.5 0.5 at 34
its highest m there: 0.933

The lowest order after its own relaxation in r²SCAN+U+D4, polymorph S122. A supercell has its own k-mesh, so this energy doesn't compare with the primitive cell's
state         atoms  volume (Å³ an atom)  space group  E (eV)         gap (eV)  moments (μB)
lowest order  112    15.06                P1           -283071.00639  1.71      F |m| 0.00 to 0.16 Ru +1.14,-1.58,+1.63,-1.14,+1.58,-1.63



Our DFT code, the lowest of the runs with spin–orbit coupling, polymorph S122. Fully relativistic potentials give this energy a zero of its own.
  R²SCAN+U gives a shell that isn't half full too little orbital moment, in an f shell by several times, so its orbital and total
  moments here are unreliable
Magnetization: |M| = 0.0000 μB,  M = (-0.0000, -0.0000, +0.0000) μB
E sigma→0 (E₀):  -282637.156144 eV
--- Hubbard shell moments (per corrected site; Tr N in electrons; μ in μ_B) ---
  shell 0 (Ru): Tr N=5.7609  μ_S=(+0.9877, +0.4931, +1.1673)  μ_L=(+0.0283, +0.0099, +0.0295)  μ=(+1.0161, +0.5030, +1.1968)
  shell 1 (Ru): Tr N=5.5134  μ_S=(-1.3200, -0.6586, -1.5592)  μ_L=(+0.0175, +0.0092, +0.0214)  μ=(-1.3025, -0.6494, -1.5377)
  shell 2 (Ru): Tr N=5.4958  μ_S=(+1.3393, +0.6682, +1.5819)  μ_L=(-0.0168, -0.0091, -0.0213)  μ=(+1.3225, +0.6591, +1.5606)
  shell 3 (Ru): Tr N=5.7609  μ_S=(-0.9877, -0.4931, -1.1673)  μ_L=(-0.0283, -0.0099, -0.0295)  μ=(-1.0161, -0.5030, -1.1968)
  shell 4 (Ru): Tr N=5.5134  μ_S=(+1.3200, +0.6586, +1.5592)  μ_L=(-0.0175, -0.0092, -0.0214)  μ=(+1.3025, +0.6494, +1.5377)
  (the other shells' lines are left out)



Our DFT code, high-frequency dielectric tensor by linear response in HSE06, polymorph S122, and the hybrid's share of exact exchange
  2.387   -0.021    0.025
 -0.021    2.439    0.018
  0.025    0.018    2.435
3 / trace = 3 / 7.261 = 0.413
Our DFT code warned that the k-mesh looks too coarse for this response.

On the structure relaxed in r2SCAN+EpsX+D4, polymorph S122 (112 atoms, P1, 14.828 Å³ an atom). The gaps are between the points of a coarse k-mesh, and so are upper limits
method and order                E (eV)         gap (eV)  net moment (μB)  moments (μB)
r2SCAN+EpsX+D4, lowest order    -282950.87253  4.955     0.0              F |m| 0.00 to 0.16 Ru +1.15,-1.63,+1.68,-1.15,+1.63,-1.68
r2SCAN+EpsX+D4, parallel spins  -282950.87239  4.954     16.0             F |m| 0.00 to 0.16 Ru +1.15,+1.63,+1.68,+1.15,+1.63,+1.68
HSE06+D4, lowest order          -282704.52325  1.811     0.0              F |m| 0.00 to 0.18 Ru +1.09,-1.52,+1.57,-1.09,+1.52,-1.57

The lowest order's own cell after that relaxation, and its moments over 0.3 μB, polymorph S122
a =   7.7225   0.0288  -0.0054  (Å; length 7.723)
b =  -3.3957   7.3451  12.9285  (Å; length 15.252)
c =  -0.5460  -9.2850  12.9202  (Å; length 15.920)
element  fractional position   moment (μB)
Ru       0.0358 0.8817 0.8956  +1.15
Ru       0.7401 0.7116 0.2297  -1.63
Ru       0.8734 0.1404 0.1230  +1.69
Ru       0.0358 0.3817 0.3956  -1.15
Ru       0.7401 0.2116 0.7297  +1.63
Ru       0.8734 0.6404 0.6230  -1.69

Starting structure, polymorph S139, as r²SCAN+rVV10 relaxed it
atoms  volume (Å³ an atom)
56     14.361

Our DFT code, linear response in r²SCAN+U, polymorph S139, in a first state, with U in = Ru 4.0 eV, cell repeated 1×1×1
Crystal: 56 atoms, lattice volume = 804.221 Å³
Ru (atom 47 and its equivalents): n₀ = 5.5159, χ₀ = -0.3622 eV⁻¹, χ = -0.1600 eV⁻¹, U = 3.491 eV
Ru (atom 48 and its equivalents): n₀ = 5.7490, χ₀ = -0.2488 eV⁻¹, χ = -0.1368 eV⁻¹, U = 3.291 eV
Ru (atom 49 and its equivalents): n₀ = 5.4846, χ₀ = -0.3472 eV⁻¹, χ = -0.1595 eV⁻¹, U = 3.391 eV

Our DFT code, linear response in r²SCAN+U, polymorph S139, in the lowest state of the search below, with U in = Ru 3.39 eV, cell repeated 1×1×1
Crystal: 56 atoms, lattice volume = 804.221 Å³
Ru (atom 47 and its equivalents): n₀ = 5.5303, χ₀ = -0.3685 eV⁻¹, χ = -0.1614 eV⁻¹, U = 3.480 eV
Ru (atom 48 and its equivalents): n₀ = 5.7631, χ₀ = -0.2656 eV⁻¹, χ = -0.1396 eV⁻¹, U = 3.395 eV
Ru (atom 49 and its equivalents): n₀ = 5.4991, χ₀ = -0.3515 eV⁻¹, χ = -0.1606 eV⁻¹, U = 3.381 eV

U by element, polymorph S139. The U used comes from the state before the last search, as the mean over that element's sites, and the last column is how far it moves when recalculated in that search's lowest state
element  U used (eV)  from             change (eV)
Ru       3.39         linear response  0.03

Occupation-matrix control in r²SCAN+U, polymorph S139, Ru with 3 electrons on two of the cell's three Ru ions, over which the whole cell's energy is shared, while the others start as they last ended: 12 of 12 starts converged, and the lowest 12 end within 1 meV an ion of each other
above lowest (eV an ion)  gap (eV)  moments (μB)
0.0000                    0.25      F |m| 0.00 to 0.17 Ru |m| 1.15 to 1.63

Occupation-matrix control in r²SCAN+U, polymorph S139, Ru with 4 electrons on one of the cell's three Ru ions, over which the whole cell's energy is shared, while the others start as they last ended: 9 of 9 starts converged (the shell has 5 high-spin fillings), and the lowest 9 are listed
start                     above lowest (eV an ion)  gap (eV)  moments (μB)
↑ xz yz x2-y2 xy, ↓ none  0.0000                    0.25      F |m| 0.00 to 0.17 Ru |m| 1.15 to 1.63
↑ xz yz xy, ↓ yz          0.1591                    0.10      F |m| 0.00 to 0.17 Ru |m| 1.16 to 1.63
↑ xz yz xy, ↓ xy          0.3763                    0.04      F |m| 0.00 to 0.16 Ru |m| 1.22 to 1.63
↑ z2 xz yz xy, ↓ none     0.8111                    0.00      F |m| 0.00 to 0.16 Ru |m| 1.39 to 1.98
↑ z2 yz x2-y2 xy, ↓ none  0.8111                    0.00      F |m| 0.00 to 0.16 Ru |m| 1.39 to 1.98
↑ z2 xz yz x2-y2, ↓ none  0.8111                    0.00      F |m| 0.00 to 0.16 Ru |m| 1.39 to 1.98
↑ z2 xz x2-y2 xy, ↓ none  0.8111                    0.00      F |m| 0.00 to 0.16 Ru |m| 1.39 to 1.98
↑ xz yz, ↓ xz yz          1.2203                    0.37      F |m| 0.00 to 0.17 Ru |m| 0.00 to 1.63
↑ yz xy, ↓ yz xy          2.0995                    0.06      F |m| 0.00 to 0.17 Ru |m| 0.04 to 1.63

Our DFT code, U-ramping in r²SCAN+U, polymorph S139 (some columns)
ramp step   1: up U = 0.0000 eV  F+E_penalty+E_count = -141541.07070181 eV  (n_scf = 34, accepted)
ramp step   2: up U = 0.2500 eV  F+E_penalty+E_count = -141540.45067788 eV  (n_scf = 15, accepted)
ramp step   3: up U = 0.5000 eV  F+E_penalty+E_count = -141539.83300675 eV  (n_scf = 15, accepted)
ramp step   4: up U = 1.0000 eV  F+E_penalty+E_count = -141538.60516450 eV  (n_scf = 19, accepted)
ramp step   5: up U = 1.5000 eV  F+E_penalty+E_count = -141537.38825428 eV  (n_scf = 20, accepted)
ramp step   6: up U = 2.2500 eV  F+E_penalty+E_count = -141535.58690508 eV  (n_scf = 21, accepted)
ramp step   7: up U = 3.0000 eV  F+E_penalty+E_count = -141533.82156143 eV  (n_scf = 25, accepted)
ramp step   8: up U = 3.3900 eV  F+E_penalty+E_count = -141532.91771483 eV  (n_scf = 19, accepted)

The routes to the ground state at that U, polymorph S139. Each is named for its start, which the run is free to leave. The fillings tried have the nominal charge's count of electrons, or one within an electron of it. Where none of them beat the state that the search began with, an element's lowest filling is that state's
route                          E (eV)         gap (eV)  moments (μB)
lowest of all                  -141532.91771  0.252     F |m| 0.00 to 0.17 Ru +1.57,+1.15,+1.63
each element's lowest filling  -141532.91769  0.253     F |m| 0.00 to 0.17 Ru +1.57,+1.15,+1.63
Our code's search              -141532.91771  0.252     F |m| 0.00 to 0.17 Ru +1.57,+1.15,+1.63
U-ramping                      -141532.91771  0.252     F |m| 0.00 to 0.17 Ru +1.57,+1.15,+1.63

Unlike fillings after relaxation of the cell and atoms in r²SCAN+U+D4, polymorph S139. The spin orders are calculated on filling 3
state      atoms  volume (Å³ an atom)  space group  E (eV)         gap (eV)  moments (μB)
filling 1  56     14.387               P1           -141536.16002  1.662     F |m| 0.00 to 0.16 Ru +1.57,+1.19,+1.63
filling 2  56     14.39                P1           -141536.15981  1.664     F |m| 0.00 to 0.16 Ru +1.56,+1.19,+1.63
filling 3  56     14.387               P1           -141536.16002  1.663     F |m| 0.00 to 0.16 Ru +1.57,+1.19,+1.63

The primitive cell to which the supercells and wavevectors below refer, and its spins, polymorph S139
a =   8.0785  -0.0222   0.1602  (Å; length 8.080)
b =   1.4903   7.6883  -0.1260  (Å; length 7.832)
c =   2.4374  -0.4259  13.0217  (Å; length 13.255)
element  fractional position   moment (μB)
Ru       0.7170 0.5615 0.0660  +1.56
Ru       0.8150 0.7960 0.4049  +1.19
Ru       0.9070 0.9439 0.7455  +1.63

Collinear spin orders in r²SCAN+U, polymorph S139: the lowest 14 of 19, each against parallel spins in its own supercell (rows of the matrix on the primitive cell)
supercell    spins   above parallel (meV a primitive cell)  gap (eV)
101/010/002  uuuddd  -0.587                                 1.67
200/010/001  uddduu  -0.546                                 1.67
200/010/001  uudddu  -0.507                                 1.67
100/010/001  uud     -0.472                                 1.67
101/010/002  ududud  -0.468                                 1.67
100/010/002  ududud  -0.434                                 1.67
110/020/001  uuuddd  -0.425                                 1.70
100/010/001  udd     -0.369                                 1.67
110/020/001  uddduu  -0.321                                 1.70
100/011/002  uudddu  -0.307                                 1.70
110/020/001  ududud  -0.304                                 1.70
110/020/001  uudddu  -0.281                                 1.70
100/011/002  ududud  -0.211                                 1.70
100/011/002  uddduu  -0.207                                 1.70

The order that is called the lowest from here on, polymorph S139
uuuddd in 101/010/002

Heisenberg fit, E = −Σ J s·s′ over pairs of unit spins within 7.81 Å, polymorph S139: 19 orders, rms energy 0.355 meV, rms miss of an order that is left out 0.092 meV
pair   distance (Å)  pairs a cell  J (meV)         error (meV)
Ru–Ru  4.88–4.88     1             -0.005          0.019
Ru–Ru  5.10–5.10     1             -0.001          0.018
Ru–Ru  5.36–5.36     1             -0.103          0.019
Ru–Ru  6.15–6.15     1             -0.120          0.018
Ru–Ru  7.56–7.56     1             not determined
Ru–Ru  7.62–7.62     1             not determined
Ru–Ru  7.67–7.67     1             not determined

Our DFT code, HSE06, polymorph S139, the lowest order, run in supercell 101/010/002
Crystal: 112 atoms, lattice volume = 1611.362 Å³
Magnetization: 0.0000 μB (494.0000 up, 494.0000 down)
Absolute magnetization: 16.8933 μB (∫|ρ↑−ρ↓|, with the PAW one-centre terms)
E sigma→0 (E₀):  -282692.792285 eV

Our DFT code, HSE06, polymorph S139, a rival (uud in 100/010/001), run in supercell 101/010/002
Crystal: 112 atoms, lattice volume = 1611.362 Å³
Magnetization: 4.0000 μB (496.0000 up, 492.0000 down)
Absolute magnetization: 16.8913 μB (∫|ρ↑−ρ↓|, with the PAW one-centre terms)
E sigma→0 (E₀):  -282692.792087 eV

That rival above the lowest order, polymorph S139. It is the closest among the orders that fit one supercell with the lowest, kept their moments before the hybrid and differ from it in the fitted pairs' alignments. The hybrid's difference is rounded to a hundredth of a meV
functional  meV a primitive cell
r²SCAN+U    0.115
HSE06       0.100
other orders that lie below that rival in r²SCAN+U and weren't run in HSE06: 2, the nearest within 0.041 meV of the lowest

Classical Monte Carlo on the fitted couplings, without anisotropy, polymorph S139. Those that aren't determined keep the damped fit's own values. The order parameter m is the root of the spins' share in their strongest wavevector, and the other columns are the largest cell's. χ is from the net moment's mean square with nothing subtracted, so in a cell with a net moment it grows with the cell
T (K)   m, 432 spins  m, 1152 spins  m, 3456 spins  C (k_B a spin)  χ (μB/T a spin)  net moment / saturation  wavevector
0.0546  0.889         0.884          0.885          1.15            0.593            0.004                    0 0 0.5
0.0725  0.845         0.843          0.846          1.15            0.686            0.005                    0 0 0.5
0.0962  0.790         0.785          0.781          1.24            0.602            0.006                    0 0 0.5
0.128   0.697         0.704          0.698          0.96            0.586            0.006                    0 0 0.5
0.169   0.511         0.511          0.524          1.09            0.541            0.007                    0 0 0.5
0.225   0.334         0.250          0.197          0.99            0.532            0.008                    0.083 0 0.625
0.298   0.278         0.189          0.122          0.68            0.442            0.008                    0 0 0.375
0.396   0.242         0.160          0.101          0.73            0.379            0.009                    0.083 0 0.75
